# Tests for magnetic moments: KSe5Br3N4O3

The nominal charges in KSe5Br3N4O3 are K +1, Se +4, Br -1, N -3 and O -2.

Our DFT code, spin-polarised r²SCAN, polymorph F1 (state F1-1), seeded moments: parallel (some lines and columns)
Crystal: 32 atoms, lattice volume = 814.922 Å³
Starting moments: Σ|m| = 32 μB on 32 of 32 sites
SCF iter   1: F=-81064.689601 eV  dr2=7.37e1  M=2.491 μB ∫|m|=4.572 μB
SCF iter   2: F=-81096.373766 eV  dr2=3.19e1  M=0.000 μB ∫|m|=2.398 μB
SCF iter  11: F=-81111.726850 eV  dr2=2.88e-4  M=0.000 μB ∫|m|=0.115 μB
SCF iter  20: F=-81111.727584 eV  dr2=1.39e-10  M=0.000 μB ∫|m|=0.000 μB
SCF converged after 20 iterations
Magnetization: 0.0000 μB (148.0000 up, 148.0000 down)
Absolute magnetization: 0.0001 μB (∫|ρ↑−ρ↓|, with the PAW one-centre terms)
E sigma→0 (E₀):  -81111.727584 eV

Our DFT code, spin-polarised r²SCAN, polymorph F1 (state F1-1), seeded moments: opposed 1 (some lines and columns)
Crystal: 32 atoms, lattice volume = 814.922 Å³
Starting moments: Σ|m| = 32 μB on 32 of 32 sites
SCF iter   1: F=-81083.400353 eV  dr2=5.45e1  M=0.003 μB ∫|m|=6.006 μB
SCF iter   2: F=-81102.161147 eV  dr2=2.06e1  M=0.000 μB ∫|m|=5.033 μB
SCF iter  11: F=-81111.726268 eV  dr2=1.31e-4  M=0.000 μB ∫|m|=0.145 μB
SCF iter  21: F=-81111.727584 eV  dr2=6.29e-11  M=0.000 μB ∫|m|=0.000 μB
SCF converged after 21 iterations
Magnetization: 0.0000 μB (148.0000 up, 148.0000 down)
Absolute magnetization: 0.0001 μB (∫|ρ↑−ρ↓|, with the PAW one-centre terms)
E sigma→0 (E₀):  -81111.727584 eV

Our DFT code, spin-polarised r²SCAN, polymorph F1 (state F1-1), seeded moments: opposed 2 (some lines and columns)
Crystal: 32 atoms, lattice volume = 814.922 Å³
Starting moments: Σ|m| = 32 μB on 32 of 32 sites
SCF iter   1: F=-81082.980557 eV  dr2=5.51e1  M=0.121 μB ∫|m|=5.006 μB
SCF iter   2: F=-81102.435763 eV  dr2=2.05e1  M=0.000 μB ∫|m|=4.085 μB
SCF iter  11: F=-81111.726797 eV  dr2=8.77e-5  M=0.000 μB ∫|m|=0.095 μB
SCF iter  21: F=-81111.727584 eV  dr2=4.53e-11  M=0.000 μB ∫|m|=0.000 μB
SCF converged after 21 iterations
Magnetization: 0.0000 μB (148.0000 up, 148.0000 down)
Absolute magnetization: 0.0000 μB (∫|ρ↑−ρ↓|, with the PAW one-centre terms)
E sigma→0 (E₀):  -81111.727584 eV

Our DFT code, spin-polarised r²SCAN, polymorph S1, seeded moments: parallel (some lines and columns)
Crystal: 64 atoms, lattice volume = 1584.262 Å³
Starting moments: Σ|m| = 64 μB on 64 of 64 sites
SCF iter   1: F=-162160.783675 eV  dr2=1.13e2  M=2.953 μB ∫|m|=7.488 μB
SCF iter   2: F=-162197.284140 eV  dr2=5.68e1  M=0.000 μB ∫|m|=4.685 μB
SCF iter  11: F=-162223.368153 eV  dr2=2.69e-4  M=0.000 μB ∫|m|=0.208 μB
SCF iter  20: F=-162223.369350 eV  dr2=1.79e-10  M=0.000 μB ∫|m|=0.000 μB
SCF converged after 20 iterations
Magnetization: 0.0000 μB (296.0000 up, 296.0000 down)
Absolute magnetization: 0.0001 μB (∫|ρ↑−ρ↓|, with the PAW one-centre terms)
E sigma→0 (E₀):  -162223.369350 eV

Our DFT code, spin-polarised r²SCAN, polymorph S1, seeded moments: opposed 1 (some lines and columns)
Crystal: 64 atoms, lattice volume = 1584.262 Å³
Starting moments: Σ|m| = 64 μB on 64 of 64 sites
SCF iter   1: F=-162175.804958 eV  dr2=9.75e1  M=0.000 μB ∫|m|=11.079 μB
SCF iter   2: F=-162206.180234 eV  dr2=3.89e1  M=0.000 μB ∫|m|=9.228 μB
SCF iter  11: F=-162223.367148 eV  dr2=1.91e-4  M=0.000 μB ∫|m|=0.243 μB
SCF iter  21: F=-162223.369350 eV  dr2=9.71e-11  M=0.000 μB ∫|m|=0.000 μB
SCF converged after 21 iterations
Magnetization: 0.0000 μB (296.0000 up, 296.0000 down)
Absolute magnetization: 0.0001 μB (∫|ρ↑−ρ↓|, with the PAW one-centre terms)
E sigma→0 (E₀):  -162223.369350 eV

Our DFT code, spin-polarised r²SCAN, polymorph S1, seeded moments: opposed 2 (some lines and columns)
Crystal: 64 atoms, lattice volume = 1584.262 Å³
Starting moments: Σ|m| = 64 μB on 64 of 64 sites
SCF iter   1: F=-162174.324188 eV  dr2=9.91e1  M=0.147 μB ∫|m|=10.111 μB
SCF iter   2: F=-162206.176488 eV  dr2=3.92e1  M=0.000 μB ∫|m|=8.250 μB
SCF iter  11: F=-162223.367456 eV  dr2=1.85e-4  M=0.000 μB ∫|m|=0.223 μB
SCF iter  21: F=-162223.369350 eV  dr2=8.69e-11  M=0.000 μB ∫|m|=0.000 μB
SCF converged after 21 iterations
Magnetization: 0.0000 μB (296.0000 up, 296.0000 down)
Absolute magnetization: 0.0001 μB (∫|ρ↑−ρ↓|, with the PAW one-centre terms)
E sigma→0 (E₀):  -162223.369350 eV

Our DFT code, spin-polarised r²SCAN, polymorph S2, seeded moments: parallel (some lines and columns)
Crystal: 64 atoms, lattice volume = 1634.114 Å³
Starting moments: Σ|m| = 64 μB on 64 of 64 sites
SCF iter   1: F=-162131.147184 eV  dr2=1.44e2  M=5.108 μB ∫|m|=9.095 μB
SCF iter   2: F=-162194.129171 eV  dr2=6.20e1  M=0.000 μB ∫|m|=4.790 μB
SCF iter  11: F=-162223.563297 eV  dr2=6.09e-4  M=0.000 μB ∫|m|=0.225 μB
SCF iter  20: F=-162223.564762 eV  dr2=4.00e-10  M=0.000 μB ∫|m|=0.000 μB
SCF converged after 20 iterations
Magnetization: 0.0000 μB (296.0000 up, 296.0000 down)
Absolute magnetization: 0.0001 μB (∫|ρ↑−ρ↓|, with the PAW one-centre terms)
E sigma→0 (E₀):  -162223.564762 eV

Our DFT code, spin-polarised r²SCAN, polymorph S2, seeded moments: opposed 1 (some lines and columns)
Crystal: 64 atoms, lattice volume = 1634.114 Å³
Starting moments: Σ|m| = 64 μB on 64 of 64 sites
SCF iter   1: F=-162170.423054 eV  dr2=1.04e2  M=-0.002 μB ∫|m|=11.211 μB
SCF iter   2: F=-162206.256532 eV  dr2=3.86e1  M=0.000 μB ∫|m|=9.326 μB
SCF iter  11: F=-162223.563340 eV  dr2=1.80e-4  M=0.000 μB ∫|m|=0.205 μB
SCF iter  21: F=-162223.564762 eV  dr2=8.70e-11  M=0.000 μB ∫|m|=0.000 μB
SCF converged after 21 iterations
Magnetization: 0.0000 μB (296.0000 up, 296.0000 down)
Absolute magnetization: 0.0001 μB (∫|ρ↑−ρ↓|, with the PAW one-centre terms)
E sigma→0 (E₀):  -162223.564762 eV

Our DFT code, spin-polarised r²SCAN, polymorph S2, seeded moments: opposed 2 (some lines and columns)
Crystal: 64 atoms, lattice volume = 1634.114 Å³
Starting moments: Σ|m| = 64 μB on 64 of 64 sites
SCF iter   1: F=-162158.070221 eV  dr2=1.16e2  M=0.270 μB ∫|m|=10.883 μB
SCF iter   2: F=-162192.437744 eV  dr2=6.26e1  M=0.000 μB ∫|m|=8.224 μB
SCF iter  12: F=-162223.563850 eV  dr2=1.07e-4  M=0.000 μB ∫|m|=0.144 μB
SCF iter  22: F=-162223.564762 eV  dr2=7.87e-11  M=0.000 μB ∫|m|=0.000 μB
SCF converged after 22 iterations
Magnetization: 0.0000 μB (296.0000 up, 296.0000 down)
Absolute magnetization: 0.0001 μB (∫|ρ↑−ρ↓|, with the PAW one-centre terms)
E sigma→0 (E₀):  -162223.564762 eV

Our DFT code, spin-polarised r²SCAN, polymorph S4, seeded moments: parallel (some lines and columns)
Crystal: 32 atoms, lattice volume = 807.686 Å³
Starting moments: Σ|m| = 32 μB on 32 of 32 sites
SCF iter   1: F=-81088.166681 eV  dr2=4.91e1  M=0.000 μB ∫|m|=3.023 μB
SCF iter   2: F=-81103.739451 eV  dr2=1.90e1  M=0.000 μB ∫|m|=2.287 μB
SCF iter  11: F=-81111.695696 eV  dr2=4.19e-5  M=0.000 μB ∫|m|=0.068 μB
SCF iter  20: F=-81111.695942 eV  dr2=2.69e-11  M=0.000 μB ∫|m|=0.000 μB
SCF converged after 20 iterations
Magnetization: 0.0000 μB (148.0000 up, 148.0000 down)
Absolute magnetization: 0.0000 μB (∫|ρ↑−ρ↓|, with the PAW one-centre terms)
E sigma→0 (E₀):  -81111.695942 eV

Our DFT code, spin-polarised r²SCAN, polymorph S4, seeded moments: opposed 1 (some lines and columns)
Crystal: 32 atoms, lattice volume = 807.686 Å³
Starting moments: Σ|m| = 32 μB on 32 of 32 sites
SCF iter   1: F=-81087.326216 eV  dr2=4.91e1  M=0.000 μB ∫|m|=5.968 μB
SCF iter   2: F=-81103.288452 eV  dr2=1.88e1  M=0.000 μB ∫|m|=5.027 μB
SCF iter  11: F=-81111.694633 eV  dr2=1.15e-4  M=0.000 μB ∫|m|=0.145 μB
SCF iter  21: F=-81111.695942 eV  dr2=6.22e-11  M=0.000 μB ∫|m|=0.000 μB
SCF converged after 21 iterations
Magnetization: 0.0000 μB (148.0000 up, 148.0000 down)
Absolute magnetization: 0.0001 μB (∫|ρ↑−ρ↓|, with the PAW one-centre terms)
E sigma→0 (E₀):  -81111.695942 eV

Our DFT code, spin-polarised r²SCAN, polymorph S4, seeded moments: opposed 2 (some lines and columns)
Crystal: 32 atoms, lattice volume = 807.686 Å³
Starting moments: Σ|m| = 32 μB on 32 of 32 sites
SCF iter   1: F=-81087.669945 eV  dr2=4.90e1  M=0.000 μB ∫|m|=4.532 μB
SCF iter   2: F=-81103.554293 eV  dr2=1.88e1  M=0.000 μB ∫|m|=3.716 μB
SCF iter  11: F=-81111.695127 eV  dr2=6.19e-5  M=0.000 μB ∫|m|=0.104 μB
SCF iter  21: F=-81111.695942 eV  dr2=5.45e-11  M=0.000 μB ∫|m|=0.000 μB
SCF converged after 21 iterations
Magnetization: 0.0000 μB (148.0000 up, 148.0000 down)
Absolute magnetization: 0.0001 μB (∫|ρ↑−ρ↓|, with the PAW one-centre terms)
E sigma→0 (E₀):  -81111.695942 eV

Our DFT code, spin-polarised r²SCAN, polymorph S68, seeded moments: parallel (some lines and columns)
Crystal: 32 atoms, lattice volume = 822.460 Å³
Starting moments: Σ|m| = 32 μB on 32 of 32 sites
SCF iter   1: F=-81091.859479 eV  dr2=4.35e1  M=0.000 μB ∫|m|=2.993 μB
SCF iter   2: F=-81105.315989 eV  dr2=1.61e1  M=0.000 μB ∫|m|=2.285 μB
SCF iter  11: F=-81111.686028 eV  dr2=2.41e-5  M=0.000 μB ∫|m|=0.037 μB
SCF iter  20: F=-81111.686097 eV  dr2=2.57e-11  M=0.000 μB ∫|m|=0.000 μB
SCF converged after 20 iterations
Magnetization: 0.0000 μB (148.0000 up, 148.0000 down)
Absolute magnetization: 0.0000 μB (∫|ρ↑−ρ↓|, with the PAW one-centre terms)
E sigma→0 (E₀):  -81111.686097 eV

Our DFT code, spin-polarised r²SCAN, polymorph S68, seeded moments: opposed 1 (some lines and columns)
Crystal: 32 atoms, lattice volume = 822.460 Å³
Starting moments: Σ|m| = 32 μB on 32 of 32 sites
SCF iter   1: F=-81091.338347 eV  dr2=4.31e1  M=0.000 μB ∫|m|=6.054 μB
SCF iter   2: F=-81104.786512 eV  dr2=1.60e1  M=0.000 μB ∫|m|=5.150 μB
SCF iter  12: F=-81111.685830 eV  dr2=1.29e-5  M=0.000 μB ∫|m|=0.086 μB
SCF iter  22: F=-81111.686097 eV  dr2=7.50e-12  M=0.000 μB ∫|m|=0.000 μB
SCF converged after 22 iterations
Magnetization: 0.0000 μB (148.0000 up, 148.0000 down)
Absolute magnetization: 0.0000 μB (∫|ρ↑−ρ↓|, with the PAW one-centre terms)
E sigma→0 (E₀):  -81111.686097 eV

Our DFT code, spin-polarised r²SCAN, polymorph S68, seeded moments: opposed 2 (some lines and columns)
Crystal: 32 atoms, lattice volume = 822.460 Å³
Starting moments: Σ|m| = 32 μB on 32 of 32 sites
SCF iter   1: F=-81091.556007 eV  dr2=4.31e1  M=0.000 μB ∫|m|=4.791 μB
SCF iter   2: F=-81104.990815 eV  dr2=1.60e1  M=0.000 μB ∫|m|=4.024 μB
SCF iter  12: F=-81111.685899 eV  dr2=1.21e-5  M=0.000 μB ∫|m|=0.059 μB
SCF iter  22: F=-81111.686097 eV  dr2=9.42e-12  M=0.000 μB ∫|m|=0.000 μB
SCF converged after 22 iterations
Magnetization: 0.0000 μB (148.0000 up, 148.0000 down)
Absolute magnetization: 0.0000 μB (∫|ρ↑−ρ↓|, with the PAW one-centre terms)
E sigma→0 (E₀):  -81111.686097 eV

Our DFT code, spin-polarised r²SCAN, polymorph S3, seeded moments: parallel (some lines and columns)
Crystal: 32 atoms, lattice volume = 823.267 Å³
Starting moments: Σ|m| = 32 μB on 32 of 32 sites
SCF iter   1: F=-81069.839875 eV  dr2=6.87e1  M=1.988 μB ∫|m|=4.169 μB
SCF iter   2: F=-81096.318803 eV  dr2=3.16e1  M=0.000 μB ∫|m|=2.383 μB
SCF iter  11: F=-81111.742539 eV  dr2=2.39e-4  M=0.000 μB ∫|m|=0.117 μB
SCF iter  20: F=-81111.743275 eV  dr2=1.40e-10  M=0.000 μB ∫|m|=0.000 μB
SCF converged after 20 iterations
Magnetization: 0.0000 μB (148.0000 up, 148.0000 down)
Absolute magnetization: 0.0001 μB (∫|ρ↑−ρ↓|, with the PAW one-centre terms)
E sigma→0 (E₀):  -81111.743275 eV

Our DFT code, spin-polarised r²SCAN, polymorph S3, seeded moments: opposed 1 (some lines and columns)
Crystal: 32 atoms, lattice volume = 823.267 Å³
Starting moments: Σ|m| = 32 μB on 32 of 32 sites
SCF iter   1: F=-81083.114840 eV  dr2=5.50e1  M=0.002 μB ∫|m|=5.988 μB
SCF iter   2: F=-81102.140928 eV  dr2=2.06e1  M=0.000 μB ∫|m|=5.014 μB
SCF iter  11: F=-81111.742201 eV  dr2=1.09e-4  M=0.000 μB ∫|m|=0.134 μB
SCF iter  21: F=-81111.743275 eV  dr2=6.13e-11  M=0.000 μB ∫|m|=0.000 μB
SCF converged after 21 iterations
Magnetization: 0.0000 μB (148.0000 up, 148.0000 down)
Absolute magnetization: 0.0001 μB (∫|ρ↑−ρ↓|, with the PAW one-centre terms)
E sigma→0 (E₀):  -81111.743275 eV

Our DFT code, spin-polarised r²SCAN, polymorph S3, seeded moments: opposed 2 (some lines and columns)
Crystal: 32 atoms, lattice volume = 823.267 Å³
Starting moments: Σ|m| = 32 μB on 32 of 32 sites
SCF iter   1: F=-81082.996908 eV  dr2=5.54e1  M=-0.000 μB ∫|m|=4.782 μB
SCF iter   2: F=-81102.377072 eV  dr2=2.05e1  M=0.000 μB ∫|m|=3.936 μB
SCF iter  11: F=-81111.742507 eV  dr2=7.67e-5  M=0.000 μB ∫|m|=0.089 μB
SCF iter  21: F=-81111.743275 eV  dr2=4.48e-11  M=0.000 μB ∫|m|=0.000 μB
SCF converged after 21 iterations
Magnetization: 0.0000 μB (148.0000 up, 148.0000 down)
Absolute magnetization: 0.0000 μB (∫|ρ↑−ρ↓|, with the PAW one-centre terms)
E sigma→0 (E₀):  -81111.743275 eV

Our DFT code, spin-polarised r²SCAN, polymorph S46, seeded moments: parallel (some lines and columns)
Crystal: 64 atoms, lattice volume = 1660.196 Å³
Starting moments: Σ|m| = 64 μB on 64 of 64 sites
SCF iter   1: F=-162176.683727 eV  dr2=9.75e1  M=0.000 μB ∫|m|=6.076 μB
SCF iter   2: F=-162207.523128 eV  dr2=3.76e1  M=0.000 μB ∫|m|=4.599 μB
SCF iter  11: F=-162223.296148 eV  dr2=7.00e-5  M=0.000 μB ∫|m|=0.085 μB
SCF iter  20: F=-162223.296376 eV  dr2=5.15e-11  M=0.000 μB ∫|m|=0.000 μB
SCF converged after 20 iterations
Magnetization: 0.0000 μB (296.0000 up, 296.0000 down)
Absolute magnetization: 0.0001 μB (∫|ρ↑−ρ↓|, with the PAW one-centre terms)
E sigma→0 (E₀):  -162223.296376 eV

Our DFT code, spin-polarised r²SCAN, polymorph S46, seeded moments: opposed 1 (some lines and columns)
Crystal: 64 atoms, lattice volume = 1660.196 Å³
Starting moments: Σ|m| = 64 μB on 64 of 64 sites
SCF iter   1: F=-162175.294784 eV  dr2=9.72e1  M=0.000 μB ∫|m|=11.492 μB
SCF iter   2: F=-162206.793025 eV  dr2=3.71e1  M=0.000 μB ∫|m|=9.677 μB
SCF iter  11: F=-162223.294571 eV  dr2=1.92e-4  M=0.000 μB ∫|m|=0.237 μB
SCF iter  21: F=-162223.296376 eV  dr2=1.22e-10  M=0.000 μB ∫|m|=0.000 μB
SCF converged after 21 iterations
Magnetization: 0.0000 μB (296.0000 up, 296.0000 down)
Absolute magnetization: 0.0002 μB (∫|ρ↑−ρ↓|, with the PAW one-centre terms)
E sigma→0 (E₀):  -162223.296376 eV

Our DFT code, spin-polarised r²SCAN, polymorph S46, seeded moments: opposed 2 (some lines and columns)
Crystal: 64 atoms, lattice volume = 1660.196 Å³
Starting moments: Σ|m| = 64 μB on 64 of 64 sites
SCF iter   1: F=-162175.485647 eV  dr2=9.75e1  M=0.000 μB ∫|m|=9.531 μB
SCF iter   2: F=-162207.101060 eV  dr2=3.71e1  M=0.000 μB ∫|m|=7.856 μB
SCF iter  11: F=-162223.294709 eV  dr2=1.48e-4  M=0.000 μB ∫|m|=0.191 μB
SCF iter  21: F=-162223.296376 eV  dr2=1.00e-10  M=0.000 μB ∫|m|=0.000 μB
SCF converged after 21 iterations
Magnetization: 0.0000 μB (296.0000 up, 296.0000 down)
Absolute magnetization: 0.0001 μB (∫|ρ↑−ρ↓|, with the PAW one-centre terms)
E sigma→0 (E₀):  -162223.296376 eV

Our DFT code, spin-polarised r²SCAN, polymorph S5, seeded moments: parallel (some lines and columns)
Crystal: 32 atoms, lattice volume = 801.851 Å³
Starting moments: Σ|m| = 32 μB on 32 of 32 sites
SCF iter   1: F=-81083.214863 eV  dr2=5.45e1  M=0.604 μB ∫|m|=3.166 μB
SCF iter   2: F=-81097.248173 eV  dr2=3.03e1  M=0.000 μB ∫|m|=2.316 μB
SCF iter  11: F=-81111.693330 eV  dr2=1.05e-4  M=0.000 μB ∫|m|=0.119 μB
SCF iter  20: F=-81111.694058 eV  dr2=7.09e-11  M=0.000 μB ∫|m|=0.000 μB
SCF converged after 20 iterations
Magnetization: 0.0000 μB (148.0000 up, 148.0000 down)
Absolute magnetization: 0.0001 μB (∫|ρ↑−ρ↓|, with the PAW one-centre terms)
E sigma→0 (E₀):  -81111.694058 eV

Our DFT code, spin-polarised r²SCAN, polymorph S5, seeded moments: opposed 1 (some lines and columns)
Crystal: 32 atoms, lattice volume = 801.851 Å³
Starting moments: Σ|m| = 32 μB on 32 of 32 sites
SCF iter   1: F=-81085.724072 eV  dr2=5.15e1  M=0.000 μB ∫|m|=6.008 μB
SCF iter   2: F=-81102.667919 eV  dr2=1.99e1  M=0.000 μB ∫|m|=5.054 μB
SCF iter  11: F=-81111.693208 eV  dr2=1.06e-4  M=0.000 μB ∫|m|=0.126 μB
SCF iter  21: F=-81111.694058 eV  dr2=4.85e-11  M=0.000 μB ∫|m|=0.000 μB
SCF converged after 21 iterations
Magnetization: 0.0000 μB (148.0000 up, 148.0000 down)
Absolute magnetization: 0.0001 μB (∫|ρ↑−ρ↓|, with the PAW one-centre terms)
E sigma→0 (E₀):  -81111.694058 eV

Our DFT code, spin-polarised r²SCAN, polymorph S5, seeded moments: opposed 2 (some lines and columns)
Crystal: 32 atoms, lattice volume = 801.851 Å³
Starting moments: Σ|m| = 32 μB on 32 of 32 sites
SCF iter   1: F=-81085.776463 eV  dr2=5.16e1  M=0.000 μB ∫|m|=5.410 μB
SCF iter   2: F=-81102.829773 eV  dr2=1.98e1  M=0.000 μB ∫|m|=4.487 μB
SCF iter  11: F=-81111.693334 eV  dr2=9.29e-5  M=0.000 μB ∫|m|=0.102 μB
SCF iter  21: F=-81111.694058 eV  dr2=5.62e-11  M=0.000 μB ∫|m|=0.000 μB
SCF converged after 21 iterations
Magnetization: 0.0000 μB (148.0000 up, 148.0000 down)
Absolute magnetization: 0.0001 μB (∫|ρ↑−ρ↓|, with the PAW one-centre terms)
E sigma→0 (E₀):  -81111.694058 eV

Our DFT code, spin-polarised r²SCAN, polymorph S6, seeded moments: parallel (some lines and columns)
Crystal: 64 atoms, lattice volume = 1581.670 Å³
Starting moments: Σ|m| = 64 μB on 64 of 64 sites
SCF iter   1: F=-162166.699169 eV  dr2=1.07e2  M=1.675 μB ∫|m|=6.742 μB
SCF iter   2: F=-162198.143185 eV  dr2=5.48e1  M=0.000 μB ∫|m|=4.639 μB
SCF iter  11: F=-162223.298885 eV  dr2=1.91e-4  M=0.000 μB ∫|m|=0.217 μB
SCF iter  20: F=-162223.300140 eV  dr2=1.55e-10  M=0.000 μB ∫|m|=0.000 μB
SCF converged after 20 iterations
Magnetization: 0.0000 μB (296.0000 up, 296.0000 down)
Absolute magnetization: 0.0001 μB (∫|ρ↑−ρ↓|, with the PAW one-centre terms)
E sigma→0 (E₀):  -162223.300140 eV

Our DFT code, spin-polarised r²SCAN, polymorph S6, seeded moments: opposed 1 (some lines and columns)
Crystal: 64 atoms, lattice volume = 1581.670 Å³
Starting moments: Σ|m| = 64 μB on 64 of 64 sites
SCF iter   1: F=-162174.887484 eV  dr2=9.83e1  M=0.000 μB ∫|m|=11.767 μB
SCF iter   2: F=-162205.867667 eV  dr2=3.90e1  M=0.000 μB ∫|m|=9.846 μB
SCF iter  12: F=-162223.299503 eV  dr2=3.83e-5  M=0.000 μB ∫|m|=0.181 μB
SCF iter  22: F=-162223.300140 eV  dr2=2.49e-11  M=0.000 μB ∫|m|=0.000 μB
SCF converged after 22 iterations
Magnetization: 0.0000 μB (296.0000 up, 296.0000 down)
Absolute magnetization: 0.0001 μB (∫|ρ↑−ρ↓|, with the PAW one-centre terms)
E sigma→0 (E₀):  -162223.300140 eV

Our DFT code, spin-polarised r²SCAN, polymorph S6, seeded moments: opposed 2 (some lines and columns)
Crystal: 64 atoms, lattice volume = 1581.670 Å³
Starting moments: Σ|m| = 64 μB on 64 of 64 sites
SCF iter   1: F=-162175.565904 eV  dr2=9.80e1  M=-0.000 μB ∫|m|=9.738 μB
SCF iter   2: F=-162206.195195 eV  dr2=3.90e1  M=0.000 μB ∫|m|=8.069 μB
SCF iter  11: F=-162223.297865 eV  dr2=1.65e-4  M=0.000 μB ∫|m|=0.240 μB
SCF iter  21: F=-162223.300140 eV  dr2=1.28e-10  M=0.000 μB ∫|m|=0.000 μB
SCF converged after 21 iterations
Magnetization: 0.0000 μB (296.0000 up, 296.0000 down)
Absolute magnetization: 0.0001 μB (∫|ρ↑−ρ↓|, with the PAW one-centre terms)
E sigma→0 (E₀):  -162223.300140 eV

Our DFT code, spin-polarised r²SCAN, polymorph S7, seeded moments: parallel (some lines and columns)
Crystal: 64 atoms, lattice volume = 1603.287 Å³
Starting moments: Σ|m| = 64 μB on 64 of 64 sites
SCF iter   1: F=-162162.389190 eV  dr2=1.12e2  M=2.275 μB ∫|m|=7.145 μB
SCF iter   2: F=-162201.198957 eV  dr2=4.97e1  M=0.000 μB ∫|m|=4.651 μB
SCF iter  11: F=-162223.325897 eV  dr2=1.48e-4  M=0.000 μB ∫|m|=0.210 μB
SCF iter  20: F=-162223.327076 eV  dr2=1.08e-10  M=0.000 μB ∫|m|=0.000 μB
SCF converged after 20 iterations
Magnetization: 0.0000 μB (296.0000 up, 296.0000 down)
Absolute magnetization: 0.0001 μB (∫|ρ↑−ρ↓|, with the PAW one-centre terms)
E sigma→0 (E₀):  -162223.327076 eV

Our DFT code, spin-polarised r²SCAN, polymorph S7, seeded moments: opposed 1 (some lines and columns)
Crystal: 64 atoms, lattice volume = 1603.287 Å³
Starting moments: Σ|m| = 64 μB on 64 of 64 sites
SCF iter   1: F=-162175.680285 eV  dr2=9.78e1  M=0.000 μB ∫|m|=11.069 μB
SCF iter   2: F=-162206.101847 eV  dr2=3.90e1  M=0.000 μB ∫|m|=9.229 μB
SCF iter  12: F=-162223.326452 eV  dr2=3.41e-5  M=0.000 μB ∫|m|=0.165 μB
SCF iter  22: F=-162223.327076 eV  dr2=2.48e-11  M=0.000 μB ∫|m|=0.000 μB
SCF converged after 22 iterations
Magnetization: 0.0000 μB (296.0000 up, 296.0000 down)
Absolute magnetization: 0.0001 μB (∫|ρ↑−ρ↓|, with the PAW one-centre terms)
E sigma→0 (E₀):  -162223.327076 eV

Our DFT code, spin-polarised r²SCAN, polymorph S7, seeded moments: opposed 2 (some lines and columns)
Crystal: 64 atoms, lattice volume = 1603.287 Å³
Starting moments: Σ|m| = 64 μB on 64 of 64 sites
SCF iter   1: F=-162175.271206 eV  dr2=9.84e1  M=-0.000 μB ∫|m|=10.046 μB
SCF iter   2: F=-162206.027894 eV  dr2=3.95e1  M=0.000 μB ∫|m|=8.303 μB
SCF iter  11: F=-162223.325195 eV  dr2=1.71e-4  M=0.000 μB ∫|m|=0.214 μB
SCF iter  21: F=-162223.327076 eV  dr2=9.21e-11  M=0.000 μB ∫|m|=0.000 μB
SCF converged after 21 iterations
Magnetization: 0.0000 μB (296.0000 up, 296.0000 down)
Absolute magnetization: 0.0001 μB (∫|ρ↑−ρ↓|, with the PAW one-centre terms)
E sigma→0 (E₀):  -162223.327076 eV
